# Inelastic neutron scattering: Ga2Sb5F21, polymorph S6

The nominal charges in Ga2Sb5F21 are Ga +3, Sb +3 and F -1.

Inelastic neutron scattering of polymorph S6: peaks of a powder's coherent one-phonon spectrum at 20 K, from the learned potential's phonons, averaged over Q from 2 to 10 1/Å
A peak is a bin, 1.08 meV wide, that stands over three combined standard errors above the dip between it and any higher one. The search starts after the first bin that lies wholly above 0.1 THz, and at most the ten highest are listed.
| Energy (meV) | THz | S (fm² per meV and atom) | Standard error of S over ten batches of directions |
| --- | --- | --- | --- |
| 5.9 | 1.43 | 0.1897 | ±0.0018 |
| 11.3 | 2.74 | 0.1567 | ±0.0015 |
| 15.6 | 3.78 | 0.1153 | ±0.0012 |
| 18.9 | 4.56 | 0.0918 | ±0.0010 |
| 24.2 | 5.86 | 0.0813 | ±0.0009 |
| 30.7 | 7.43 | 0.0689 | ±0.0006 |
| 33.9 | 8.21 | 0.0575 | ±0.0004 |
| 42.6 | 10.29 | 0.0251 | ±0.0001 |
| 67.4 | 16.29 | 0.0214 | ±0.0003 |
| 76.0 | 18.37 | 0.0211 | ±0.0002 |

Limits and warnings
The bars cover the sampling alone. Incoherent scattering, absorption, scattering by several phonons and the modes' widths are left out, as is which Q and E an instrument can reach.
With the force constants interpolated between the supercell's own wave vectors, S6 has imaginary modes down to 0.29i THz, which are left out of any sum that meets them. At q = (−1/21, 2/21, 2/21) in the conventional cell's reciprocal axes, interpolation gives 0.29i THz, and a supercell that holds that wave vector gives 0.20 THz. So that mode is an artefact of the interpolation.
In S6 43% of the rms force at 600 K isn't harmonic, so its values at that temperature and above are rough.
No separate long-range electric term is added to the phonons, so the splitting of longitudinal from transverse optical modes is missing at Γ and rough near it.

Wall time and hardware
The phonons, the pair distributions and the neutron spectra together, in the learned potential, for S6 (56 atoms in the cell): 114 s on one H100 and 20 CPU cores, both shared with up to five other calculations.
